# A search for hops corrected by DFT for S1: TiRe6Si2O18

Its self-consistent runs
| Program | Functional | Cutoff (eV) | Cell | Å³/atom | k-points | Energy (eV) | Pressure (GPa) | Largest force (eV/Å) |
| --- | --- | --- | --- | --- | --- | --- | --- | --- |
| VASP | r2scan+rvv10 | 600 | Ti3Re18Si6O55 | 9.405 | 5 | −1552.94472 | 1.215 | 1.0978 |
| VASP | r2scan+rvv10 | 600 | Ti3Re18Si6O55 | 9.405 | 5 | −1553.18337 | 1.637 | 0.6876 |
| VASP | r2scan+rvv10 | 600 | Ti3Re18Si6O55 | 9.405 | 5 | −1553.22867 | 1.594 | 0.1893 |
| VASP | r2scan+rvv10 | 600 | Ti3Re18Si6O55 | 9.405 | 5 | −1551.70394 | 2.308 | 1.6212 |
| VASP | r2scan+rvv10 | 600 | Ti3Re18Si6O55 | 9.405 | 5 | −1551.62169 | 2.332 | 2.5964 |
| VASP | r2scan+rvv10 | 600 | Ti3Re18Si6O55 | 9.405 | 5 | −1551.67909 | 2.886 | 1.4723 |
| VASP | r2scan+rvv10 | 600 | Ti3Re18Si6O55 | 9.405 | 5 | −1551.72268 | 2.391 | 1.0162 |
| VASP | r2scan+rvv10 | 600 | Ti3Re18Si6O55 | 9.405 | 5 | −1551.92951 | 3.089 | 1.4679 |
| VASP | r2scan+rvv10 | 600 | Ti3Re18Si6O55 | 9.405 | 5 | −1551.29820 | 3.447 | 4.4865 |
| VASP | r2scan+rvv10 | 600 | Ti3Re18Si6O55 | 9.405 | 5 | −1550.98856 | 3.137 | 5.0336 |
| VASP | r2scan+rvv10 | 600 | Ti3Re18Si6O55 | 9.405 | 5 | −1551.53025 | 3.295 | 3.3673 |
| VASP | r2scan+rvv10 | 600 | Ti3Re18Si6O55 | 9.405 | 5 | −1550.53196 | 3.991 | 4.8305 |
| VASP | r2scan+rvv10 | 600 | Ti3Re18Si6O55 | 9.405 | 5 | −1551.65238 | 3.336 | 2.7948 |
| VASP | r2scan+rvv10 | 600 | Ti3Re18Si6O55 | 9.405 | 5 | −1551.99940 | 3.102 | 1.2886 |
